# Excerpts of the magnetic runs: Tb2H5Cl (part 1 of 3)

The nominal charges in Tb2H5Cl are Tb +3, H -1 and Cl -1.

Starting structure, polymorph S4, as r²SCAN+rVV10 relaxed it
atoms  volume (Å³ an atom)
64     12.071

Our DFT code, linear response in r²SCAN+U, polymorph S4, in a first state, with U in = Tb 4.0 eV, cell repeated 1×1×1
Crystal: 64 atoms, lattice volume = 772.548 Å³
The response gave no U.

Our DFT code, linear response in r²SCAN+U, polymorph S4, in the lowest state of the search below, with U in = Tb 4.0 eV, cell repeated 1×1×1
Crystal: 64 atoms, lattice volume = 772.548 Å³
Tb (atom 48 and its equivalents): n₀ = 8.0114, χ₀ = -0.0190 eV⁻¹, χ = -0.0190 eV⁻¹, U = -0.044 eV
Tb (atom 49 and its equivalents): n₀ = 8.0114, χ₀ = -0.0190 eV⁻¹, χ = -0.0190 eV⁻¹, U = -0.045 eV
Tb (atom 50 and its equivalents): n₀ = 8.0148, χ₀ = -0.0226 eV⁻¹, χ = -0.0224 eV⁻¹, U = 0.314 eV
Tb (atom 51 and its equivalents): n₀ = 8.0148, χ₀ = -0.0226 eV⁻¹, χ = -0.0224 eV⁻¹, U = 0.315 eV
Tb (atom 52 and its equivalents): n₀ = 8.0115, χ₀ = -0.0190 eV⁻¹, χ = -0.0190 eV⁻¹, U = -0.044 eV
Tb (atom 53 and its equivalents): n₀ = 8.0115, χ₀ = -0.0190 eV⁻¹, χ = -0.0190 eV⁻¹, U = -0.045 eV
Tb (atom 54 and its equivalents): n₀ = 8.0148, χ₀ = -0.0226 eV⁻¹, χ = -0.0224 eV⁻¹, U = 0.314 eV
Tb (atom 55 and its equivalents): n₀ = 8.0149, χ₀ = -0.0226 eV⁻¹, χ = -0.0224 eV⁻¹, U = 0.315 eV
(the other sites' lines are left out, though they count in each element's mean)

Mean energy of the shell's filled levels (eV), polymorph S4, and the U at which r²SCAN+U meets HSE06: U in + (HSE06 − at U in) / (at U in + 1 − at U in)
element  measured from                      HSE06   at U in  at U in + 1  U (eV)
Tb       the mean of the filled H s levels  -2.724  -2.888   -3.445       3.71

U by element, polymorph S4. The U used comes from the state before the last search, as the mean over that element's sites, and the last column is how far it moves when recalculated in that search's lowest state
element  U used (eV)  from                           change (eV)
Tb       4.0          not calculated: a trial value  -0.29

Occupation-matrix control in r²SCAN+U, polymorph S4, Tb with 8 electrons: 9 of 11 starts converged (its two orbital bases give 11 distinct high-spin fillings), and the lowest 9 are listed.
  
start                                                       above lowest (eV an ion)  gap (eV)  moments (μB)
↑ z3 xz2 yz2 z(x2-y2) xyz x(x2-3y2) y(3x2-y2), ↓ xz2        0.0000                    0.43      Tb |m| 5.87 to 5.89
↑ x3 y3 z3 x(y2-z2) y(z2-x2) z(x2-y2) xyz, ↓ y(z2-x2)       0.0000                    0.43      Tb |m| 5.87 to 5.89
↑ x3 y3 z3 x(y2-z2) y(z2-x2) z(x2-y2) xyz, ↓ x(y2-z2)       0.0000                    0.43      Tb |m| 5.87 to 5.89
↑ x3 y3 z3 x(y2-z2) y(z2-x2) z(x2-y2) xyz, ↓ z3             0.0000                    0.43      Tb |m| 5.87 to 5.89
↑ x3 y3 z3 x(y2-z2) y(z2-x2) z(x2-y2) xyz, ↓ z(x2-y2)       0.0007                    0.44      Tb |m| 5.87 to 5.89
↑ x3 y3 z3 x(y2-z2) y(z2-x2) z(x2-y2) xyz, ↓ xyz            0.0222                    0.43      Tb |m| 5.87 to 5.88
↑ z3 xz2 yz2 z(x2-y2) xyz x(x2-3y2) y(3x2-y2), ↓ yz2        0.3350                    0.00      Tb |m| 2.00 to 5.89
↑ x3 y3 z3 x(y2-z2) y(z2-x2) z(x2-y2) xyz, ↓ y3             0.6744                    0.00      Tb |m| 1.95 to 5.89
↑ z3 xz2 yz2 z(x2-y2) xyz x(x2-3y2) y(3x2-y2), ↓ x(x2-3y2)  0.6933                    0.00      Tb |m| 0.00 to 5.89

The routes to the ground state at that U, polymorph S4. Each is named for its start, which the run is free to leave. The fillings tried have the nominal charge's count of electrons, or one within an electron of it. Where none of them beat the state that the search began with, an element's lowest filling is that state's
route                          E (eV)         gap (eV)  moments (μB)
lowest of all                  -168678.98843  0.435     Tb |m| 5.87 to 5.89
each element's lowest filling  -168678.98843  0.435     Tb |m| 5.87 to 5.89
Our code's search              not converged            none
U-ramping                      not converged            none

Unlike fillings after relaxation of the cell and atoms in r²SCAN+U+D4, polymorph S4. The spin orders are calculated on filling 1
state      atoms  volume (Å³ an atom)  space group  E (eV)         gap (eV)  moments (μB)
filling 1  64     12.115               C2           -168683.90608  0.344     Tb |m| 5.87 to 5.89
filling 2  64     12.112               C2/m         -168681.04664  0.325     Tb |m| 0.00 to 5.89
filling 3  64     12.075               C2/m         -168647.42096  0.347     Tb |m| 0.00 to 5.89

The same in HSE06+D4, polymorph S4
state      E (eV)         gap (eV)  moments (μB)
filling 1  -168478.94918  0.763     Tb |m| 5.87 to 5.88
filling 2  -168474.43996  0.728     Tb |m| 0.00 to 5.88
filling 3  -168460.98677  0.879     Tb |m| 0.00 to 5.88

The primitive cell to which the supercells and wavevectors below refer, and its spins, polymorph S4
a =  -1.8460  -3.1958  -0.0002  (Å; length 3.691)
b =  -1.8447   3.1950   0.0008  (Å; length 3.689)
c =  -0.0359  -0.0140 -65.7459  (Å; length 65.746)
element  fractional position   moment (μB)
Tb       0.9227 0.8751 0.9256  +5.88
Tb       0.2510 0.5426 0.8244  +5.88
Tb       0.9192 0.8765 0.7748  +5.87
Tb       0.2559 0.5424 0.9751  +5.87
Tb       0.9191 0.8756 0.6752  +5.88
Tb       0.9107 0.8691 0.5744  +5.88
Tb       0.5773 0.2029 0.5249  +5.87
Tb       0.2512 0.5420 0.7248  +5.87
Tb       0.5800 0.2033 0.4253  +5.88
Tb       0.5881 0.2106 0.3246  +5.88
Tb       0.2555 0.5438 0.2751  +5.87
Tb       0.9111 0.8690 0.4748  +5.87
Tb       0.2569 0.5446 0.1755  +5.89
Tb       0.2542 0.5412 0.0748  +5.88
Tb       0.9224 0.8752 0.0252  +5.87
Tb       0.5901 0.2122 0.2250  +5.87


The order that is called the lowest from here on, polymorph S4
ddddudduuduuddduuuuuduuddduduuud in 101/011/002
By total energy a primitive cell, a run in another supercell lies below it, because the two supercells' parallel starts differ by more than its lead over that run. That can come from their k-meshes, or from a parallel start trapped in a higher state, which would flatter its supercell's orders, so this order may not be the lowest.

Orders of polymorph S4 that are left out of that ranking and of the fit
supercell    spins                             above parallel (meV a primitive cell)  why
101/010/002  ddududddddududduuududuuudududuud  -70.258                                It lies far off the others' fit, as when an f shell's orbitals turn.
101/010/002  duuduuduudduddduudduddudududuuud  -71.430                                It lies far off the others' fit, as when an f shell's orbitals turn.
110/020/001  uuudduududddududddduudduduuududu  -75.392                                It lies far off the others' fit, as when an f shell's orbitals turn.


Our DFT code, HSE06, polymorph S4, the lowest order, run in supercell 101/011/002
Crystal: 128 atoms, lattice volume = 1550.730 Å³
Magnetization: 0.0000 μB (400.0000 up, 400.0000 down)
Absolute magnetization: 194.6145 μB (∫|ρ↑−ρ↓|, with the PAW one-centre terms)
E sigma→0 (E₀):  -336935.329339 eV

Our DFT code, HSE06, polymorph S4, a rival (ududuudddudududu in 100/010/001), run in supercell 101/011/002
Crystal: 128 atoms, lattice volume = 1550.730 Å³
Magnetization: 0.0000 μB (400.0000 up, 400.0000 down)
Absolute magnetization: 194.4553 μB (∫|ρ↑−ρ↓|, with the PAW one-centre terms)
E sigma→0 (E₀):  -336935.280579 eV




The lowest order after its own relaxation in r²SCAN+U+D4, polymorph S4. A supercell has its own k-mesh, so this energy doesn't compare with the primitive cell's
state         atoms  volume (Å³ an atom)  space group  E (eV)         gap (eV)  moments (μB)
lowest order  128    12.115               C2           -337367.89652  0.513     Tb |m| 5.87 to 5.89

Our DFT code, high-frequency dielectric response in HSE06, polymorph S4
The run gave no tensor, so it sets no share of exact exchange, and the final method is HSE06+D4.

On the structure relaxed in HSE06+D4, polymorph S4 (128 atoms, C2/m, 11.901 Å³ an atom). The gaps are between the points of a coarse k-mesh, and so are upper limits
method and order          E (eV)         gap (eV)  net moment (μB)  moments (μB)
HSE06+D4, lowest order    -336957.45196  0.701     0.0              Tb |m| 5.86 to 5.87
HSE06+D4, parallel spins  -336957.34341  0.252     108.0            Tb |m| 5.86 to 5.87
runs in which some moments turned over or changed size, to under a third, and which so ended in another state than they started in: the second row

The lowest order's own cell after that relaxation, and its moments over 0.3 μB, polymorph S4
a =   3.6730  -0.0000  -0.0006  (Å; length 3.673)
b =   0.0001  -6.3684  -0.0047  (Å; length 6.368)
c =   1.8021   3.1319 -65.1202  (Å; length 65.220)
element  fractional position   moment (μB)
Tb       0.1391 0.9864 0.9254  -5.88
Tb       0.6913 0.7666 0.8246  -5.88
Tb       0.2155 0.9087 0.7749  -5.87
Tb       0.6150 0.8443 0.9751  -5.87
Tb       0.2657 0.8596 0.6751  +5.88
Tb       0.3205 0.8083 0.5746  -5.88
Tb       0.8460 0.9504 0.5250  -5.87
Tb       0.7412 0.7171 0.7247  +5.87
Tb       0.8952 0.9020 0.4252  +5.88
Tb       0.9394 0.8501 0.3247  -5.87
Tb       0.9641 0.4927 0.2751  +5.87
Tb       0.3716 0.7598 0.4748  +5.87
Tb       0.0125 0.4444 0.1753  -5.87
Tb       0.0650 0.3933 0.0748  -5.87
Tb       0.5888 0.5360 0.0252  -5.87
Tb       0.9871 0.8014 0.2250  +5.87
Tb       0.6390 0.4864 0.9254  +5.88
Tb       0.1913 0.2666 0.8246  +5.88
Tb       0.7156 0.4087 0.7749  +5.87
Tb       0.1140 0.3442 0.9751  +5.87
Tb       0.7666 0.3598 0.6751  -5.88
Tb       0.8214 0.3081 0.5746  +5.88
Tb       0.3460 0.4505 0.5250  +5.87
Tb       0.2422 0.2170 0.7248  -5.87
Tb       0.3952 0.4020 0.4252  -5.88
Tb       0.4394 0.3501 0.3247  -5.87
Tb       0.4628 0.9927 0.2751  +5.86
Tb       0.8716 0.2598 0.4748  -5.87
Tb       0.5125 0.9444 0.1753  +5.87
Tb       0.5642 0.8935 0.0748  +5.88
Tb       0.0889 0.0359 0.0252  +5.87
Tb       0.4872 0.3014 0.2249  -5.87

Starting structure, polymorph S6, as r²SCAN+rVV10 relaxed it
atoms  volume (Å³ an atom)
64     12.081

Our DFT code, linear response in r²SCAN+U, polymorph S6, in a first state, with U in = Tb 4.0 eV, cell repeated 1×1×1
Crystal: 64 atoms, lattice volume = 773.194 Å³
Tb (atom 48 and its equivalents): n₀ = 8.0115, χ₀ = -0.0190 eV⁻¹, χ = -0.0190 eV⁻¹, U = -0.045 eV
Tb (atom 49 and its equivalents): n₀ = 8.0115, χ₀ = -0.0190 eV⁻¹, χ = -0.0190 eV⁻¹, U = -0.044 eV
Tb (atom 50 and its equivalents): n₀ = 8.0148, χ₀ = -0.0225 eV⁻¹, χ = -0.0223 eV⁻¹, U = 0.308 eV
Tb (atom 51 and its equivalents): n₀ = 8.0148, χ₀ = -0.0225 eV⁻¹, χ = -0.0223 eV⁻¹, U = 0.306 eV
Tb (atom 52 and its equivalents): n₀ = 8.0115, χ₀ = -0.0190 eV⁻¹, χ = -0.0190 eV⁻¹, U = -0.044 eV
Tb (atom 53 and its equivalents): n₀ = 8.0115, χ₀ = -0.0190 eV⁻¹, χ = -0.0190 eV⁻¹, U = -0.045 eV
Tb (atom 54 and its equivalents): n₀ = 8.0148, χ₀ = -0.0225 eV⁻¹, χ = -0.0224 eV⁻¹, U = 0.310 eV
Tb (atom 55 and its equivalents): n₀ = 8.0148, χ₀ = -0.0225 eV⁻¹, χ = -0.0224 eV⁻¹, U = 0.311 eV
(the other sites' lines are left out, though they count in each element's mean)

Mean energy of the shell's filled levels (eV), polymorph S6, and the U at which r²SCAN+U meets HSE06: U in + (HSE06 − at U in) / (at U in + 1 − at U in)
element  measured from                      HSE06   at U in  at U in + 1  U (eV)
Tb       the mean of the filled H s levels  -2.723  -2.888   -3.445       3.7

Our DFT code, linear response in r²SCAN+U, polymorph S6, in the lowest state of the search below, with U in = Tb 3.7 eV, cell repeated 1×1×1
Crystal: 64 atoms, lattice volume = 773.194 Å³
Tb (atom 48 and its equivalents): n₀ = 8.0134, χ₀ = -0.0201 eV⁻¹, χ = -0.0201 eV⁻¹, U = 0.007 eV
Tb (atom 49 and its equivalents): n₀ = 8.0134, χ₀ = -0.0202 eV⁻¹, χ = -0.0202 eV⁻¹, U = 0.010 eV
Tb (atom 50 and its equivalents): n₀ = 8.0173, χ₀ = -0.0242 eV⁻¹, χ = -0.0240 eV⁻¹, U = 0.428 eV
Tb (atom 51 and its equivalents): n₀ = 8.0173, χ₀ = -0.0243 eV⁻¹, χ = -0.0240 eV⁻¹, U = 0.427 eV
Tb (atom 52 and its equivalents): n₀ = 8.0134, χ₀ = -0.0202 eV⁻¹, χ = -0.0201 eV⁻¹, U = 0.010 eV
Tb (atom 53 and its equivalents): n₀ = 8.0134, χ₀ = -0.0201 eV⁻¹, χ = -0.0201 eV⁻¹, U = 0.008 eV
Tb (atom 54 and its equivalents): n₀ = 8.0174, χ₀ = -0.0242 eV⁻¹, χ = -0.0240 eV⁻¹, U = 0.427 eV
Tb (atom 55 and its equivalents): n₀ = 8.0173, χ₀ = -0.0243 eV⁻¹, χ = -0.0240 eV⁻¹, U = 0.429 eV
(the other sites' lines are left out, though they count in each element's mean)

Mean energy of the shell's filled levels (eV), polymorph S6, and the U at which r²SCAN+U meets HSE06: U in + (HSE06 − at U in) / (at U in + 1 − at U in)
element  measured from                      HSE06   at U in  at U in + 1  U (eV)
Tb       the mean of the filled H s levels  -2.723  -2.719   -3.278       3.71

U by element, polymorph S6. The U used comes from the state before the last search, as the mean over that element's sites, and the last column is how far it moves when recalculated in that search's lowest state
element  U used (eV)  from              change (eV)
Tb       3.7          matched to HSE06  0.01

Occupation-matrix control in r²SCAN+U, polymorph S6, Tb with 8 electrons: 10 of 11 starts converged (its two orbital bases give 11 distinct high-spin fillings), and the lowest 10 are listed.
  
start                                                       above lowest (eV an ion)  gap (eV)  moments (μB)
↑ x3 y3 z3 x(y2-z2) y(z2-x2) z(x2-y2) xyz, ↓ y(z2-x2)       0.0000                    0.45      Tb |m| 5.87 to 5.89
↑ z3 xz2 yz2 z(x2-y2) xyz x(x2-3y2) y(3x2-y2), ↓ yz2        0.0000                    0.45      Tb |m| 5.87 to 5.89
↑ z3 xz2 yz2 z(x2-y2) xyz x(x2-3y2) y(3x2-y2), ↓ xz2        0.0000                    0.44      Tb |m| 5.87 to 5.89
↑ x3 y3 z3 x(y2-z2) y(z2-x2) z(x2-y2) xyz, ↓ x(y2-z2)       0.0000                    0.45      Tb |m| 5.87 to 5.89
↑ x3 y3 z3 x(y2-z2) y(z2-x2) z(x2-y2) xyz, ↓ y3             0.0000                    0.44      Tb |m| 5.87 to 5.89
↑ x3 y3 z3 x(y2-z2) y(z2-x2) z(x2-y2) xyz, ↓ z3             0.0000                    0.44      Tb |m| 5.87 to 5.89
↑ x3 y3 z3 x(y2-z2) y(z2-x2) z(x2-y2) xyz, ↓ z(x2-y2)       0.0008                    0.45      Tb |m| 5.87 to 5.88
↑ x3 y3 z3 x(y2-z2) y(z2-x2) z(x2-y2) xyz, ↓ xyz            0.0226                    0.44      Tb |m| 5.87 to 5.88
↑ z3 xz2 yz2 z(x2-y2) xyz x(x2-3y2) y(3x2-y2), ↓ x(x2-3y2)  0.3747                    0.27      Tb |m| 0.01 to 5.89
↑ x3 y3 z3 x(y2-z2) y(z2-x2) z(x2-y2) xyz, ↓ x3             0.7744                    0.00      Tb |m| 0.00 to 5.89

The routes to the ground state at that U, polymorph S6. Each is named for its start, which the run is free to leave. The fillings tried have the nominal charge's count of electrons, or one within an electron of it. Where none of them beat the state that the search began with, an element's lowest filling is that state's
route                          E (eV)         gap (eV)  moments (μB)
lowest of all                  -168679.20489  0.445     Tb |m| 5.87 to 5.89
each element's lowest filling  -168679.20487  0.443     Tb |m| 5.87 to 5.89
Our code's search              not converged            none
U-ramping                      not converged            none

Unlike fillings after relaxation of the cell and atoms in r²SCAN+U+D4, polymorph S6. The spin orders are calculated on filling 2
state                      atoms  volume (Å³ an atom)  space group  E (eV)         gap (eV)  moments (μB)
filling 1                  64     12.12                Cm           -168684.11663  0.346     Tb |m| 5.87 to 5.88
filling 2                  64     12.121               Cm           -168684.11706  0.345     Tb |m| 5.87 to 5.88
filling 3 (stopped short)  64     12.081               P1           -168671.61271  0.0       Tb |m| 0.00 to 5.89

The primitive cell to which the supercells and wavevectors below refer, and its spins, polymorph S6
a =  -1.8422  -3.1956   0.0017  (Å; length 3.689)
b =  -3.6886   0.0023   0.0001  (Å; length 3.689)
c =  -1.8381   1.0610 -65.7883  (Å; length 65.823)
element  fractional position   moment (μB)
Tb       0.1233 0.6295 0.9259  +5.88
Tb       0.7578 0.3557 0.8248  +5.88
Tb       0.0729 0.7219 0.7753  +5.87
Tb       0.8067 0.2635 0.9754  +5.87
Tb       0.0400 0.7888 0.6758  +5.88
Tb       0.6762 0.5329 0.5747  +5.88
Tb       0.9929 0.9002 0.5252  +5.87
Tb       0.7231 0.4219 0.7253  +5.87
Tb       0.9591 0.9672 0.4256  +5.88
Tb       0.5934 0.7072 0.3246  +5.88
Tb       0.9100 0.0738 0.2751  +5.87
Tb       0.6424 0.6001 0.4752  +5.87
Tb       0.8756 0.1395 0.1755  +5.88
Tb       0.8409 0.1983 0.0749  +5.88
Tb       0.1574 0.5642 0.0255  +5.87
Tb       0.5605 0.7731 0.2250  +5.87



Orders of polymorph S6 that are left out of that ranking and of the fit
supercell    spins                             above parallel (meV a primitive cell)  why
101/010/002  ddududddddududduuududuuudududuud  -72.709                                It lies far off the others' fit, as when an f shell's orbitals turn.
101/010/002  duuduuduudduddduudduddudududuuud  -73.354                                It lies far off the others' fit, as when an f shell's orbitals turn.
110/020/001  dddduduuddduuuuuuduududdduuddddd  -67.881                                It lies far off the others' fit, as when an f shell's orbitals turn.
101/010/002  ududdduuudddduuuuuuudududduuuddd  -62.983                                It lies far off the others' fit, as when an f shell's orbitals turn.
101/010/002  dudduuduuudddudddduuddudduuudduu  -68.512                                It lies far off the others' fit, as when an f shell's orbitals turn.
110/020/001  uuduuuuduuduuudddduudddddduddddu  -67.506                                It lies far off the others' fit, as when an f shell's orbitals turn.
101/010/002  duuduududududdduudduddudududuuud  -78.642                                It lies far off the others' fit, as when an f shell's orbitals turn.







The lowest order after its own relaxation in r²SCAN+U+D4, polymorph S6. A supercell has its own k-mesh, so this energy doesn't compare with the primitive cell's
state         atoms  volume (Å³ an atom)  space group  E (eV)         gap (eV)  moments (μB)
lowest order  128    12.121               Cm           -337368.31808  0.523     Tb |m| 5.87 to 5.89



Our DFT code, the run with spin–orbit coupling, polymorph S6. Fully relativistic potentials give this energy a zero of its own.
  R²SCAN+U gives a shell that isn't half full too little orbital moment, in an f shell by several times, so its orbital and total
  moments here are unreliable
Magnetization: |M| = 23.8485 μB,  M = (-23.8485, +0.0008, +0.0001) μB
E sigma→0 (E₀):  -336726.218442 eV
Magnetization: |M| = 23.8485 μB,  M = (-23.8485, +0.0009, +0.0001) μB
E sigma→0 (E₀):  -336726.218449 eV
--- Hubbard shell moments (per corrected site; Tr N in electrons; μ in μ_B) ---
  shell 0 (Tb): Tr N=8.0155  μ_S=(-5.8823, +0.0001, -0.0001)  μ_L=(-0.4146, +0.0012, -0.0005)  μ=(-6.2970, +0.0013, -0.0006)
  shell 1 (Tb): Tr N=8.0147  μ_S=(-5.8832, +0.0000, +0.0000)  μ_L=(-0.4027, +0.0004, +0.0001)  μ=(-6.2859, +0.0004, +0.0001)
  shell 2 (Tb): Tr N=8.0200  μ_S=(-5.8790, +0.0002, +0.0002)  μ_L=(-0.4093, +0.0032, +0.0027)  μ=(-6.2883, +0.0034, +0.0029)
  shell 3 (Tb): Tr N=8.0204  μ_S=(-5.8788, -0.0001, -0.0001)  μ_L=(-0.4093, -0.0015, -0.0015)  μ=(-6.2881, -0.0016, -0.0016)
  shell 4 (Tb): Tr N=8.0156  μ_S=(-5.8822, -0.0001, +0.0001)  μ_L=(-0.4147, -0.0011, +0.0005)  μ=(-6.2969, -0.0012, +0.0006)
  (the other shells' lines are left out)

Our DFT code, high-frequency dielectric tensor by linear response in HSE06, polymorph S6, and the hybrid's share of exact exchange
  5.660    0.015    0.011
  0.015    5.684   -0.009
  0.011   -0.009    4.315
3 / trace = 3 / 15.659 = 0.192
Our DFT code warned that the k-mesh looks too coarse for this response.

The calculations on polymorph S6 stopped here
The hybrid's relaxation didn't end.

Starting structure, polymorph S11, as r²SCAN+rVV10 relaxed it
atoms  volume (Å³ an atom)
64     12.022

Our DFT code, linear response in r²SCAN+U, polymorph S11, in a first state, with U in = Tb 4.0 eV, cell repeated 1×1×1
Crystal: 64 atoms, lattice volume = 769.393 Å³
Tb (atom 48 and its equivalents): n₀ = 8.0116, χ₀ = -0.0190 eV⁻¹, χ = -0.0190 eV⁻¹, U = -0.040 eV
Tb (atom 49 and its equivalents): n₀ = 8.0118, χ₀ = -0.0190 eV⁻¹, χ = -0.0190 eV⁻¹, U = -0.037 eV
Tb (atom 50 and its equivalents): n₀ = 8.0150, χ₀ = -0.0225 eV⁻¹, χ = -0.0223 eV⁻¹, U = 0.298 eV
Tb (atom 51 and its equivalents): n₀ = 8.0144, χ₀ = -0.0223 eV⁻¹, χ = -0.0221 eV⁻¹, U = 0.267 eV
Tb (atom 52 and its equivalents): n₀ = 8.0117, χ₀ = -0.0190 eV⁻¹, χ = -0.0190 eV⁻¹, U = -0.036 eV
Tb (atom 53 and its equivalents): n₀ = 8.0116, χ₀ = -0.0190 eV⁻¹, χ = -0.0190 eV⁻¹, U = -0.040 eV
Tb (atom 54 and its equivalents): n₀ = 8.0147, χ₀ = -0.0224 eV⁻¹, χ = -0.0223 eV⁻¹, U = 0.285 eV
Tb (atom 55 and its equivalents): n₀ = 8.0150, χ₀ = -0.0225 eV⁻¹, χ = -0.0223 eV⁻¹, U = 0.300 eV
(the other sites' lines are left out, though they count in each element's mean)

Mean energy of the shell's filled levels (eV), polymorph S11, and the U at which r²SCAN+U meets HSE06: U in + (HSE06 − at U in) / (at U in + 1 − at U in)
element  measured from                      HSE06   at U in  at U in + 1  U (eV)
Tb       the mean of the filled H s levels  -2.723  -2.892   -3.449       3.7

Our DFT code, linear response in r²SCAN+U, polymorph S11, in the lowest state of the search below, with U in = Tb 3.7 eV, cell repeated 1×1×1
Crystal: 64 atoms, lattice volume = 769.393 Å³
The response gave no U.

Mean energy of the shell's filled levels (eV), polymorph S11, and the U at which r²SCAN+U meets HSE06: U in + (HSE06 − at U in) / (at U in + 1 − at U in)
element  measured from                      HSE06   at U in  at U in + 1  U (eV)
Tb       the mean of the filled H s levels  -2.723  -2.719   -3.279       3.71

U by element, polymorph S11. The U used comes from the state before the last search, as the mean over that element's sites, and the last column is how far it moves when recalculated in that search's lowest state
element  U used (eV)  from              change (eV)
Tb       3.7          matched to HSE06  0.01

Occupation-matrix control in r²SCAN+U, polymorph S11, Tb with 8 electrons: 9 of 10 starts converged (its two orbital bases give 11 distinct high-spin fillings), and the lowest 9 are listed.
  
start                                                       above lowest (eV an ion)  gap (eV)  moments (μB)
↑ z3 xz2 yz2 z(x2-y2) xyz x(x2-3y2) y(3x2-y2), ↓ x(x2-3y2)  0.0000                    0.11      Tb |m| 5.87 to 5.89
↑ z3 xz2 yz2 z(x2-y2) xyz x(x2-3y2) y(3x2-y2), ↓ yz2        0.0005                    0.10      Tb |m| 5.87 to 5.88
↑ x3 y3 z3 x(y2-z2) y(z2-x2) z(x2-y2) xyz, ↓ y(z2-x2)       0.0005                    0.10      Tb |m| 5.87 to 5.88
↑ x3 y3 z3 x(y2-z2) y(z2-x2) z(x2-y2) xyz, ↓ y3             0.0005                    0.10      Tb |m| 5.87 to 5.88
↑ z3 xz2 yz2 z(x2-y2) xyz x(x2-3y2) y(3x2-y2), ↓ y(3x2-y2)  0.0005                    0.10      Tb |m| 5.87 to 5.88
↑ x3 y3 z3 x(y2-z2) y(z2-x2) z(x2-y2) xyz, ↓ x3             0.0005                    0.10      Tb |m| 5.87 to 5.88
↑ x3 y3 z3 x(y2-z2) y(z2-x2) z(x2-y2) xyz, ↓ z3             0.0005                    0.10      Tb |m| 5.87 to 5.88
↑ x3 y3 z3 x(y2-z2) y(z2-x2) z(x2-y2) xyz, ↓ z(x2-y2)       0.0025                    0.11      Tb |m| 5.87 to 5.88
↑ z3 xz2 yz2 z(x2-y2) xyz x(x2-3y2) y(3x2-y2), ↓ xz2        0.1346                    0.00      Tb |m| 4.09 to 5.89

The routes to the ground state at that U, polymorph S11. Each is named for its start, which the run is free to leave. The fillings tried have the nominal charge's count of electrons, or one within an electron of it. Where none of them beat the state that the search began with, an element's lowest filling is that state's
route                          E (eV)         gap (eV)  moments (μB)
lowest of all                  -168678.90451  0.111     Tb |m| 5.87 to 5.89
each element's lowest filling  -168678.89606  0.103     Tb |m| 5.87 to 5.88
Our code's search              not converged            none
U-ramping                      not converged            none

Unlike fillings after relaxation of the cell and atoms in r²SCAN+U+D4, polymorph S11. The spin orders are calculated on filling 1
state      atoms  volume (Å³ an atom)  space group  E (eV)         gap (eV)  moments (μB)
filling 1  64     12.082               R3m          -168683.83467  0.029     Tb |m| 5.87 to 5.88
filling 2  64     12.091               R3m          -168681.67003  0.0       Tb |m| 4.08 to 5.88

The same in HSE06+D4, polymorph S11
state      E (eV)         gap (eV)  moments (μB)
filling 1  -168478.69946  0.061     Tb |m| 5.87 to 5.88
filling 2  -168478.68129  0.273     Tb |m| 5.87 to 5.88

The primitive cell to which the supercells and wavevectors below refer, and its spins, polymorph S11
a =   3.6850   0.0014   0.0002  (Å; length 3.685)
b =  -1.8412   3.1942   0.0004  (Å; length 3.687)
c =   0.0199   2.1380  65.6777  (Å; length 65.712)
element  fractional position   moment (μB)
Tb       0.8926 0.9152 0.0731  +5.88
Tb       0.1973 0.5210 0.1744  +5.88
Tb       0.8470 0.8214 0.2240  +5.87
Tb       0.2434 0.6150 0.0235  +5.87
Tb       0.8127 0.7532 0.3237  +5.88
Tb       0.7750 0.6806 0.4247  +5.88
Tb       0.4239 0.9810 0.4743  +5.87
Tb       0.1637 0.4537 0.2741  +5.87
Tb       0.3904 0.9143 0.5740  +5.88
Tb       0.3578 0.8439 0.6750  +5.88
Tb       0.0071 0.1434 0.7246  +5.87
Tb       0.7407 0.6140 0.5244  +5.87
Tb       0.9735 0.0817 0.8224  +5.88
Tb       0.2759 0.6819 0.9239  +5.88
Tb       0.9273 0.9822 0.9734  +5.87
Tb       0.3244 0.7766 0.7744  +5.88


The order that is called the lowest from here on, polymorph S11
uuduudddududuuudddudduuudududddu in 200/010/001
By total energy a primitive cell, a run in another supercell lies below it, because the two supercells' parallel starts differ by more than its lead over that run. That can come from their k-meshes, or from a parallel start trapped in a higher state, which would flatter its supercell's orders, so this order may not be the lowest.


Our DFT code, HSE06, polymorph S11, the lowest order, run in supercell 200/010/001
Crystal: 128 atoms, lattice volume = 1546.490 Å³
Magnetization: -0.0000 μB (400.0000 up, 400.0000 down)
Absolute magnetization: 194.5606 μB (∫|ρ↑−ρ↓|, with the PAW one-centre terms)
E sigma→0 (E₀):  -336934.752908 eV
